# Thermoelectric transport: Mn2Si3S9O, polymorph F2

The nominal charges in Mn2Si3S9O are Mn +4, Si +4, S -2 and O -2.

Seebeck coefficient from the bands alone at 300 K, by net doping, for F2-1 with a gap of 2.24 eV, in μV/K (VASP, r²SCAN+U without spin–orbit coupling; BoltzTraP2; ± is the largest change with a tenth of the k-points left out)
| State | Carriers | 10¹⁸ per cm³ | 10¹⁹ | 10²⁰ | 10¹⁹, with the rate following the density of states |
| --- | --- | --- | --- | --- | --- |
| F2-1 | holes | +577 | +378 ± 1 | +176 | +394 |
| F2-1 | electrons | −594 | −395 ± 1 | −197 | −394 |

Spins
U − J is 1.8 eV on Mn d, as fixed by matching HSE06's moment in this compound. The moments were started opposed, as in the lowest of the calculated orders that fit this cell, and the cell ended with 0.0 μB. That state is kept at every temperature.

No power factor or zT
Neither is given for holes and electrons, since their scattering wasn't calculated.
